# A search for the first reaction for S777: Na2Cu4TeCl8

Its self-consistent runs, the preliminary ones and those for corrections included. Energies and band edges depend on the cutoff and k-points, and different programs and functionals share no zero
| Program | Functional | Cutoff (eV) | Cell | Å³/atom | k-points | Energy (eV) | Pressure (GPa) | Largest force (eV/Å) |
| --- | --- | --- | --- | --- | --- | --- | --- | --- |
| VASP | r2scan+rvv10 (spin) | 500 | Cu1Cl2 | 23.128 | 25 | −24.36504 |  | 0.0871 |
| VASP | r2scan+rvv10 (spin) | 600 | Cu1Cl2 | 21.178 | 25 | −24.38651 | 0.010 | 0.0034 |
| VASP | r2scan+rvv10 (spin) | 600 | Cu1Cl2 | 21.162 | 25 | −24.38641 | 0.023 | 0.0008 |
| VASP | r2scan+rvv10 (spin) | 600 | Cu1Cl2 | 21.162 | 138 | −24.38654 | 0.098 | 0.0012 |
| VASP | r2scan+rvv10 | 500 | Cu1Cl2 | 21.162 | 41 | −24.13623 |  | 0.0245 |
| VASP | r2scan+rvv10 (spin) | 500 | Cu1Cl2 | 21.162 | 41 | −24.38822 |  | 0.0022 |
| VASP | r2scan+rvv10 (spin) | 500 | Cu2Cl4 | 21.162 | 34 | −48.74660 |  | 0.0020 |
| VASP | r2scan+rvv10 (spin) | 500 | Cu2Cl4 | 21.162 | 25 | −48.77504 |  | 0.0049 |
| VASP | r2scan+rvv10 (spin) | 500 | Cu2Cl4 | 21.162 | 32 | −48.78575 |  | 0.0073 |
| VASP | r2scan+rvv10 (spin) | 500 | Cu1Cl2 | 21.162 | 60 | −24.38831 |  | 0.0017 |
| VASP | r2scan+rvv10 (spin) | 500 | Cu2Cl4 | 21.162 | 37 | −48.75330 |  | 0.0093 |
| VASP | r2scan+rvv10 (spin) | 500 | Cu1Cl2 | 21.162 | 46 | −24.38849 |  | 0.0015 |
| VASP | r2scan+rvv10 (spin) | 600 | Cu2Cl4 | 21.162 | 58 | −48.78254 | 0.056 | 0.0100 |
| VASP | r2scan+rvv10 (spin) | 500 | Cl4Cu3 | 20.841 | 8 | −59.62369 |  | 0.0148 |
| VASP | r2scan+rvv10 | 600 | Cl4Cu3 | 20.210 | 12 | −59.58396 | −0.015 | 0.0041 |
| VASP | r2scan+rvv10 (spin) | 500 | Cl4Cu3 | 20.210 | 18 | −59.60930 |  | 0.0197 |
| VASP | r2scan+rvv10 | 500 | Cl4Cu3 | 20.210 | 18 | −59.59861 |  | 0.0186 |
| VASP | r2scan+rvv10 (spin) | 500 | Cl4Cu3 | 20.210 | 18 | −59.60930 |  | 0.0210 |
| VASP | r2scan+rvv10 (spin) | 500 | Cl4Cu3 | 20.210 | 21 | −59.60930 |  | 0.0203 |
| VASP | r2scan+rvv10 (spin) | 600 | Cl4Cu3 | 20.210 | 48 | −59.61347 | 0.206 | 0.0221 |
| VASP | r2scan+rvv10 (spin) | 500 | Na1Cl1 | 21.943 | 10 | −13.30872 |  | 0.0000 |
| VASP | r2scan+rvv10 | 600 | Na1Cl1 | 21.407 | 8 | −13.31157 | 0.001 | 0.0000 |
| VASP | r2scan+rvv10 | 600 | Na1Cl1 | 21.407 | 22 | −13.31333 | 0.087 | 0.0000 |
| VASP | r2scan+rvv10 (spin) | 500 | Cu4Te8Cl4 | 28.560 | 6 | −272.89947 |  | 0.1284 |
| VASP | r2scan+rvv10 | 600 | Cu4Te8Cl4 | 27.335 | 6 | −272.97603 | −0.026 | 0.0181 |
| VASP | r2scan+rvv10 | 600 | Cu4Te8Cl4 | 27.335 | 26 | −272.97171 | −0.023 | 0.0174 |
| VASP | r2scan+rvv10 | 600 | Cu4Te8Cl4 | 27.335 | 18 | −272.97250 | −0.023 | 0.0173 |
| VASP | r2scan+rvv10 | 600 | O1H2 | 650.000 | 1 | −15.06425 | −0.002 | 0.0013 |
| VASP | r2scan+rvv10 | 600 | O1H2 | 650.000 | 1 | −15.06427 | −0.002 | 0.0012 |
| VASP | r2scan+rvv10 (spin) | 500 | H24O12 | 7.553 | 6 | −189.25167 |  | 0.1471 |
| VASP | r2scan+rvv10 | 600 | H24O12 | 7.623 | 6 | −189.36404 | 0.038 | 0.0118 |
| VASP | r2scan+rvv10 | 600 | H24O12 | 7.623 | 16 | −189.36341 | −0.243 | 0.0126 |
| VASP | r2scan+rvv10 (spin) | 500 | H24O12 | 7.799 | 6 | −189.14530 |  | 0.1302 |
| VASP | r2scan+rvv10 | 600 | H24O12 | 7.701 | 6 | −189.29032 | 0.011 | 0.0062 |
| VASP | r2scan+rvv10 | 600 | H24O12 | 7.701 | 18 | −189.29003 | −0.193 | 0.0065 |
| VASP | r2scan+rvv10 (spin) | 500 | H8O4 | 6.227 | 12 | −63.04217 |  | 0.1829 |
| VASP | r2scan+rvv10 | 600 | H8O4 | 6.065 | 12 | −63.09342 | 0.128 | 0.0228 |
| VASP | r2scan+rvv10 | 600 | H8O4 | 6.065 | 40 | −63.09315 | −0.150 | 0.0230 |
| VASP | r2scan+rvv10 (spin) | 500 | Te12Cl4O22 | 16.530 | 4 | −494.97568 |  | 0.4191 |
| VASP | r2scan+rvv10 | 600 | Te12Cl4O22 | 16.029 | 4 | −495.13670 | 0.025 | 0.0341 |
| VASP | r2scan+rvv10 | 600 | Te12Cl4O22 | 16.029 | 12 | −495.13628 | 0.022 | 0.0318 |
| VASP | r2scan+rvv10 (spin) | 500 | Te2H36Cl12O16 | 12.236 | 5 | −401.20224 |  | 0.1836 |
| VASP | r2scan+rvv10 | 600 | Te2H36Cl12O16 | 11.623 | 4 | −401.50023 | 0.037 | 0.0167 |
| VASP | r2scan+rvv10 | 600 | Te2H36Cl12O16 | 11.623 | 14 | −401.53420 | −0.092 | 0.0266 |
| VASP | r2scan+rvv10 (spin) | 500 | Cu2H8Cl4O4 | 12.988 | 10 | −111.78225 |  | 0.0964 |
| VASP | r2scan+rvv10 (spin) | 600 | Cu2H8Cl4O4 | 11.853 | 8 | −111.91120 | −0.031 | 0.0023 |
| VASP | r2scan+rvv10 | 500 | Cu2H8Cl4O4 | 11.853 | 10 | −110.97405 |  | 0.0783 |
| VASP | r2scan+rvv10 (spin) | 500 | Cu2H8Cl4O4 | 11.853 | 10 | −111.89432 |  | 0.0735 |
| VASP | r2scan+rvv10 (spin) | 500 | Cu2H8Cl4O4 | 11.853 | 10 | −111.89074 |  | 0.0751 |
| VASP | r2scan+rvv10 (spin) | 500 | Cu4H16Cl8O8 | 11.853 | 8 | −223.76485 |  | 0.0736 |
| VASP | r2scan+rvv10 (spin) | 500 | Cu2H8Cl4O4 | 11.853 | 16 | −111.89405 |  | 0.0744 |
| VASP | r2scan+rvv10 (spin) | 600 | Cu2H8Cl4O4 | 11.853 | 28 | −111.91260 | −0.041 | 0.0022 |
| VASP | r2scan+rvv10 (spin) | 500 | Cu14Te8 | 19.581 | 6 | −351.24076 |  | 0.0923 |
| VASP | r2scan+rvv10 | 600 | Cu14Te8 | 19.328 | 7 | −351.19745 | 0.057 | 0.0052 |
| VASP | r2scan+rvv10 (spin) | 500 | Cu14Te8 | 19.328 | 14 | −351.20695 |  | 0.0463 |
| VASP | r2scan+rvv10 | 500 | Cu14Te8 | 19.328 | 14 | −351.20696 |  | 0.0451 |
| VASP | r2scan+rvv10 | 600 | Cu14Te8 | 19.328 | 24 | −351.13710 | −0.058 | 0.0392 |
| VASP | r2scan+rvv10 (spin) | 500 | Cl3Cu2 | 21.910 | 15 | −41.83708 |  | 0.0296 |
| VASP | r2scan+rvv10 (spin) | 600 | Cl3Cu2 | 20.993 | 19 | −41.85853 | −0.000 | 0.0129 |
| VASP | r2scan+rvv10 | 500 | Cl3Cu2 | 20.993 | 30 | −41.81674 |  | 0.0560 |
| VASP | r2scan+rvv10 (spin) | 500 | Cl3Cu2 | 20.993 | 30 | −41.85779 |  | 0.0113 |
| VASP | r2scan+rvv10 (spin) | 500 | Cl3Cu2 | 20.993 | 30 | −41.81673 |  | 0.0555 |
| VASP | r2scan+rvv10 (spin) | 500 | Cl6Cu4 | 20.993 | 24 | −83.64888 |  | 0.0557 |
| VASP | r2scan+rvv10 (spin) | 500 | Cl6Cu4 | 20.993 | 22 | −83.65482 |  | 0.0746 |
| VASP | r2scan+rvv10 (spin) | 500 | Cl6Cu4 | 20.993 | 22 | −83.63884 |  | 0.0552 |
| VASP | r2scan+rvv10 (spin) | 600 | Cl3Cu2 | 20.993 | 93 | −41.85837 | 0.052 | 0.0154 |
| VASP | r2scan+rvv10 (spin) | 500 | H36Cl4O16 | 9.256 | 7 | −295.99310 |  | 0.1437 |
| VASP | r2scan+rvv10 | 600 | H36Cl4O16 | 8.600 | 6 | −296.27606 | −0.022 | 0.0115 |
| VASP | r2scan+rvv10 | 600 | H36Cl4O16 | 8.600 | 26 | −296.27694 | −0.145 | 0.0116 |
| VASP | r2scan+rvv10 (spin) | 500 | Cu4H4Cl4O4 | 12.693 | 11 | −116.32262 |  | 0.3271 |
| VASP | r2scan+rvv10 (spin) | 600 | Cu4H4Cl4O4 | 12.499 | 11 | −116.42055 | 0.080 | 0.0165 |
| VASP | r2scan+rvv10 (spin) | 600 | Cu4H4Cl4O4 | 12.499 | 46 | −116.41982 | 0.034 | 0.0191 |
| VASP | r2scan+rvv10 | 500 | Cu4H4Cl4O4 | 12.499 | 20 | −115.43492 |  | 0.4540 |
| VASP | r2scan+rvv10 (spin) | 500 | Cu4H4Cl4O4 | 12.499 | 20 | −116.42060 |  | 0.0518 |
| VASP | r2scan+rvv10 (spin) | 500 | Cu4H4Cl4O4 | 12.499 | 20 | −116.47519 |  | 0.1699 |
| VASP | r2scan+rvv10 (spin) | 500 | Cu4H4Cl4O4 | 12.499 | 20 | −116.48568 |  | 0.1521 |
| VASP | r2scan+rvv10 (spin) | 500 | Cu8H8Cl8O8 | 12.499 | 12 | −232.94377 |  | 0.1572 |
| VASP | r2scan+rvv10 (spin) | 600 | Cu4H4Cl4O4 | 12.499 | 40 | −116.48522 | −0.044 | 0.1021 |
